# Valence photoemission: BaTi4Ge8, polymorph S1 (part 1 of 2)

BaTi4Ge8 is treated as an alloy, with no charges.

An X-ray ejects a valence electron from close to a nucleus, where its orbital is much as in the free atom. So the spectrum is the density of filled states, with each element's s, p, d and f parts weighted by that atomic shell's cross-section: I(E) = Σ (σ/s) × D(E), with s the share that is explained below. The weights fall at different rates as the photons harden, so two photon energies tell the orbitals apart.

The states are from r²SCAN, at a cutoff of 500 eV, on the structure that r²SCAN+rVV10 relaxed, and are repeated in LAK, a meta-GGA of another design, for an error bar. Their energies are Kohn–Sham levels, which put localised bands at too small a binding energy. Spin–orbit splitting, satellites, lifetimes and the angle of emission are left out. Spectra are broadened to 0.6 eV at half height.

A cross-section is for a whole electron, while D(E) counts only the part of each state that lies inside the atoms' spheres. So each cross-section is divided by the share of the free atom's orbital that lies inside the same sphere. That is rough where the share is small, as for a cation's empty outer shells.

Nothing bound by more than 34 eV is shown. That limit cuts through these bands, whose peaks may be missing or too low: Ti p in TiGe2, Ti p in Ti5Ge4.

Polymorph S1 has the space group Amm2 and 26 atoms in its cell. Taken as metals: BaTi4Ge8, TiGe2, Ti5Ge4.

For reference, TiGe2, BaGe2 and Ti5Ge4 are relaxed in the same way and put through the same calculation. They made up the lowest mixture of competing phases at 0 K in the learned potential of the structure search. DFT may favour another mixture, so a sample that split could hold other phases, with other spectra.

The cross-sections are calculated for free atoms in their ground configurations, in the Hartree–Fock–Slater model, without relativity. For each electron of a shell l they are σ = (4π²αω/3)[l R(l − 1)² + (l + 1) R(l + 1)²]/(2l + 1), with R the radial dipole integral to the continuum. Each orbital is given the cross-section of the element's outermost shell of that kind. Where the filled s or p shell beneath is in the valence too, states within 6 eV of that deep band's peak are given the deep shell's cross-section instead. A d or f part with no such shell in the valence is mostly the neighbours' tails, and gets no weight.

| Shell | Level in the free atom (eV) | Barns per electron at 1.5 keV | Barns per electron at 6 keV | Radius set for the sphere (Å) | Share inside it |
| --- | --- | --- | --- | --- | --- |
| Ti 4s | -6.2 | 237 | 10.4 | 1.45 | 0.315 |
| Ti 4p | -3.4 | 58.3 | 0.831 | 1.45 | 0.104 |
| Ti 3d | -8.6 | 90.9 | 0.285 | 1.45 | 0.938 |
| Ge 4s | -14.4 | 744 | 42.5 | 1.2 | 0.66 |
| Ge 4p | -6.4 | 382 | 9.03 | 1.2 | 0.387 |
| Ge 3d | -39.4 | 1880 | 9.91 | 1.2 | 0.997 |
| Ba 6s | -4.5 | 146 | 10.2 | 1.45 | 0.0748 |
| Ba 5s | -36.0 | 1490 | 103 | 1.45 | 0.961 |
| Ba 6p | -2.7 | 70.7 | 3.51 | 1.45 | 0.0259 |
| Ba 5p | -22.9 | 1370 | 68.1 | 1.45 | 0.907 |
| Ba 5d | -4.9 | 552 | 9.43 | 1.45 | 0.538 |

## BaTi4Ge8, polymorph S1

In r²SCAN, on a 10×5×2 mesh, the Fermi level is at 6.3064 eV. The settings and the last cycles are below, and then, as a sample of VASP's projections, those of the highest filled band at the first k-point. The atoms are 8 Ti, 16 Ge, 2 Ba, in that order.

```
ENCUT = 500
ISMEAR = 0
SIGMA = 0.1
METAGGA = R2SCAN
LORBIT = 1
RWIGS = 1.45 1.2 1.45

       N       E                     dE             d eps       ncg     rms          rms(c)
DAV:  14    -0.410785470833E+03   -0.72248E-05   -0.82067E-04 17344   0.203E-01    0.292E-02
DAV:  15    -0.410785487440E+03   -0.16607E-04   -0.24333E-04 12616   0.993E-02
   1 F= -.41078549E+03 E0= -.41075898E+03  d E =-.530123E-01

band   168 # energy    6.14016818 # occ.  1.98127983
ion      s     py     pz     px    dxy    dyz    dz2    dxz  x2-y2  fy3x2   fxyz   fyz2    fz3   fxz2   fzx2    fx3    tot
    1  0.000  0.001  0.000  0.000  0.000  0.290  0.000  0.000  0.000  0.000  0.000  0.001  0.000  0.000  0.000  0.000  0.293
    2  0.000  0.000  0.000  0.000  0.013  0.000  0.000  0.000  0.000  0.000  0.000  0.000  0.000  0.000  0.000  0.000  0.013
    3  0.000  0.000  0.000  0.000  0.000  0.004  0.000  0.000  0.000  0.000  0.000  0.000  0.000  0.000  0.000  0.000  0.004
    4  0.000  0.000  0.000  0.000  0.031  0.001  0.000  0.000  0.000  0.000  0.001  0.000  0.000  0.000  0.000  0.000  0.033
    5  0.000  0.003  0.000  0.000  0.000  0.154  0.000  0.000  0.000  0.000  0.000  0.001  0.000  0.000  0.000  0.000  0.158
    6  0.000  0.000  0.000  0.000  0.013  0.000  0.000  0.000  0.000  0.000  0.000  0.000  0.000  0.000  0.000  0.000  0.013
    7  0.000  0.000  0.000  0.000  0.000  0.008  0.000  0.000  0.000  0.000  0.000  0.000  0.000  0.000  0.000  0.000  0.008
    8  0.000  0.000  0.000  0.000  0.031  0.001  0.000  0.000  0.000  0.000  0.001  0.000  0.000  0.000  0.000  0.000  0.033
    9  0.000  0.001  0.000  0.000  0.001  0.000  0.000  0.000  0.000  0.000  0.000  0.000  0.000  0.000  0.000  0.000  0.002
   10  0.000  0.000  0.000  0.000  0.000  0.001  0.000  0.000  0.000  0.000  0.000  0.000  0.000  0.000  0.000  0.000  0.002
   11  0.000  0.000  0.000  0.000  0.000  0.000  0.000  0.000  0.000  0.000  0.000  0.000  0.000  0.000  0.000  0.000  0.000
   12  0.000  0.000  0.000  0.000  0.000  0.000  0.000  0.000  0.000  0.000  0.000  0.000  0.000  0.000  0.000  0.000  0.000
   13  0.000  0.000  0.000  0.000  0.000  0.000  0.000  0.000  0.000  0.000  0.000  0.000  0.000  0.000  0.000  0.000  0.000
   14  0.000  0.012  0.000  0.000  0.000  0.000  0.000  0.000  0.000  0.000  0.000  0.000  0.000  0.000  0.000  0.000  0.012
   15  0.000  0.072  0.000  0.000  0.000  0.003  0.000  0.000  0.000  0.000  0.000  0.000  0.000  0.000  0.000  0.000  0.075
   16  0.000  0.000  0.000  0.000  0.009  0.000  0.000  0.000  0.000  0.000  0.000  0.000  0.000  0.000  0.000  0.000  0.009
   17  0.000  0.001  0.000  0.000  0.001  0.000  0.000  0.000  0.000  0.000  0.000  0.000  0.000  0.000  0.000  0.000  0.002
   18  0.000  0.001  0.000  0.000  0.000  0.001  0.000  0.000  0.000  0.000  0.000  0.000  0.000  0.000  0.000  0.000  0.002
   19  0.000  0.000  0.000  0.000  0.000  0.000  0.000  0.000  0.000  0.000  0.000  0.000  0.000  0.000  0.000  0.000  0.000
   20  0.000  0.000  0.000  0.000  0.000  0.000  0.000  0.000  0.000  0.000  0.000  0.000  0.000  0.000  0.000  0.000  0.000
   21  0.000  0.000  0.000  0.000  0.000  0.000  0.000  0.000  0.000  0.000  0.000  0.000  0.000  0.000  0.000  0.000  0.000
   22  0.000  0.011  0.000  0.000  0.000  0.000  0.000  0.000  0.000  0.000  0.000  0.000  0.000  0.000  0.000  0.000  0.011
   23  0.000  0.070  0.000  0.000  0.000  0.002  0.000  0.000  0.000  0.000  0.000  0.000  0.000  0.000  0.000  0.000  0.072
   24  0.000  0.000  0.000  0.000  0.009  0.000  0.000  0.000  0.000  0.000  0.000  0.000  0.000  0.000  0.000  0.000  0.009
   25  0.000  0.000  0.000  0.000  0.000  0.000  0.000  0.000  0.000  0.000  0.000  0.000  0.000  0.000  0.000  0.000  0.000
   26  0.000  0.000  0.000  0.000  0.000  0.000  0.000  0.000  0.000  0.000  0.000  0.000  0.000  0.000  0.000  0.000  0.000
tot    0.000  0.174  0.000  0.000  0.107  0.465  0.000  0.000  0.000  0.000  0.002  0.003  0.000  0.000  0.000  0.000  0.751
```

In LAK, on a 10×5×2 mesh, the Fermi level is at 6.6018 eV. The settings and the last cycles are below, and then, as a sample of VASP's projections, those of the highest filled band at the first k-point. The atoms are 8 Ti, 16 Ge, 2 Ba, in that order.

```
ENCUT = 500
ISMEAR = 0
SIGMA = 0.1
METAGGA = LAK
LORBIT = 1
RWIGS = 1.45 1.2 1.45

       N       E                     dE             d eps       ncg     rms          rms(c)
DAV:  16     0.233721746639E+03    0.11388E-03   -0.76725E-05 10480   0.102E-01    0.414E-03
DAV:  17     0.233721723373E+03   -0.23265E-04   -0.36972E-05  9640   0.604E-02
   1 F= 0.23372172E+03 E0= 0.23374772E+03  d E =-.519966E-01

band   168 # energy    6.43358115 # occ.  1.98266206
ion      s     py     pz     px    dxy    dyz    dz2    dxz  x2-y2  fy3x2   fxyz   fyz2    fz3   fxz2   fzx2    fx3    tot
    1  0.000  0.001  0.000  0.000  0.000  0.284  0.000  0.000  0.000  0.000  0.000  0.001  0.000  0.000  0.000  0.000  0.286
    2  0.000  0.000  0.000  0.000  0.014  0.000  0.000  0.000  0.000  0.000  0.000  0.000  0.000  0.000  0.000  0.000  0.014
    3  0.000  0.000  0.000  0.000  0.000  0.004  0.000  0.000  0.000  0.000  0.000  0.000  0.000  0.000  0.000  0.000  0.004
    4  0.000  0.000  0.000  0.000  0.034  0.001  0.000  0.000  0.000  0.000  0.001  0.000  0.000  0.000  0.000  0.000  0.035
    5  0.000  0.004  0.000  0.000  0.000  0.149  0.000  0.000  0.000  0.000  0.000  0.001  0.000  0.000  0.000  0.000  0.153
    6  0.000  0.000  0.000  0.000  0.014  0.000  0.000  0.000  0.000  0.000  0.000  0.000  0.000  0.000  0.000  0.000  0.014
    7  0.000  0.000  0.000  0.000  0.000  0.008  0.000  0.000  0.000  0.000  0.000  0.000  0.000  0.000  0.000  0.000  0.008
    8  0.000  0.000  0.000  0.000  0.034  0.001  0.000  0.000  0.000  0.000  0.001  0.000  0.000  0.000  0.000  0.000  0.035
    9  0.000  0.001  0.000  0.000  0.001  0.000  0.000  0.000  0.000  0.000  0.000  0.000  0.000  0.000  0.000  0.000  0.002
   10  0.000  0.001  0.000  0.000  0.000  0.001  0.000  0.000  0.000  0.000  0.000  0.000  0.000  0.000  0.000  0.000  0.002
   11  0.000  0.000  0.000  0.000  0.000  0.000  0.000  0.000  0.000  0.000  0.000  0.000  0.000  0.000  0.000  0.000  0.000
   12  0.000  0.000  0.000  0.000  0.000  0.000  0.000  0.000  0.000  0.000  0.000  0.000  0.000  0.000  0.000  0.000  0.000
   13  0.000  0.000  0.000  0.000  0.000  0.000  0.000  0.000  0.000  0.000  0.000  0.000  0.000  0.000  0.000  0.000  0.000
   14  0.000  0.012  0.000  0.000  0.000  0.000  0.000  0.000  0.000  0.000  0.000  0.000  0.000  0.000  0.000  0.000  0.013
   15  0.000  0.070  0.000  0.000  0.000  0.003  0.000  0.000  0.000  0.000  0.000  0.000  0.000  0.000  0.000  0.000  0.074
   16  0.000  0.000  0.000  0.000  0.009  0.000  0.000  0.000  0.000  0.000  0.000  0.000  0.000  0.000  0.000  0.000  0.009
   17  0.000  0.001  0.000  0.000  0.001  0.000  0.000  0.000  0.000  0.000  0.000  0.000  0.000  0.000  0.000  0.000  0.002
   18  0.000  0.001  0.000  0.000  0.000  0.001  0.000  0.000  0.000  0.000  0.000  0.000  0.000  0.000  0.000  0.000  0.002
   19  0.000  0.000  0.000  0.000  0.000  0.000  0.000  0.000  0.000  0.000  0.000  0.000  0.000  0.000  0.000  0.000  0.000
   20  0.000  0.000  0.000  0.000  0.000  0.000  0.000  0.000  0.000  0.000  0.000  0.000  0.000  0.000  0.000  0.000  0.000
   21  0.000  0.000  0.000  0.000  0.000  0.000  0.000  0.000  0.000  0.000  0.000  0.000  0.000  0.000  0.000  0.000  0.000
   22  0.000  0.012  0.000  0.000  0.000  0.000  0.000  0.000  0.000  0.000  0.000  0.000  0.000  0.000  0.000  0.000  0.012
   23  0.000  0.068  0.000  0.000  0.000  0.002  0.000  0.000  0.000  0.000  0.000  0.000  0.000  0.000  0.000  0.000  0.070
   24  0.000  0.000  0.000  0.000  0.009  0.000  0.000  0.000  0.000  0.000  0.000  0.000  0.000  0.000  0.000  0.000  0.009
   25  0.000  0.000  0.000  0.000  0.000  0.000  0.000  0.000  0.000  0.000  0.000  0.000  0.000  0.000  0.000  0.000  0.000
   26  0.000  0.000  0.000  0.000  0.000  0.000  0.000  0.000  0.000  0.000  0.000  0.000  0.000  0.000  0.000  0.000  0.000
tot    0.000  0.172  0.000  0.000  0.115  0.455  0.000  0.000  0.000  0.000  0.003  0.003  0.000  0.000  0.000  0.000  0.747
```

The filled states of r²SCAN, per eV and atom, summed from VASP's projections with a Gaussian of standard deviation 0.15 eV, and the two spectra in barns per eV and atom, are below. Rows with next to no filled states are left out.

| Binding energy (eV) | Ti s | Ti p | Ti d | Ge s | Ge p | Ge d | Ba s | Ba p | Ba d | At 1.5 keV | At 6 keV |
| --- | --- | --- | --- | --- | --- | --- | --- | --- | --- | --- | --- |
| -0.4 | 0.000 | 0.000 | 0.002 | 0.000 | 0.000 | 0.000 | 0.000 | 0.000 | 0.000 | 6.25 | 0.119 |
| -0.2 | 0.000 | 0.000 | 0.024 | 0.001 | 0.005 | 0.001 | 0.000 | 0.000 | 0.001 | 21.9 | 0.421 |
| 0.0 | 0.001 | 0.002 | 0.102 | 0.003 | 0.021 | 0.004 | 0.000 | 0.001 | 0.004 | 49.8 | 0.972 |
| 0.2 | 0.001 | 0.003 | 0.178 | 0.005 | 0.040 | 0.007 | 0.000 | 0.001 | 0.006 | 80.2 | 1.58 |
| 0.4 | 0.001 | 0.004 | 0.205 | 0.006 | 0.052 | 0.008 | 0.000 | 0.001 | 0.006 | 102 | 2.04 |
| 0.6 | 0.001 | 0.005 | 0.210 | 0.007 | 0.062 | 0.008 | 0.000 | 0.001 | 0.005 | 115 | 2.31 |
| 0.8 | 0.001 | 0.006 | 0.214 | 0.006 | 0.065 | 0.009 | 0.000 | 0.001 | 0.005 | 124 | 2.5 |
| 1.0 | 0.002 | 0.007 | 0.236 | 0.007 | 0.073 | 0.009 | 0.000 | 0.001 | 0.004 | 132 | 2.7 |
| 1.2 | 0.002 | 0.008 | 0.230 | 0.007 | 0.082 | 0.010 | 0.000 | 0.001 | 0.004 | 140 | 2.89 |
| 1.4 | 0.002 | 0.009 | 0.190 | 0.006 | 0.084 | 0.008 | 0.000 | 0.001 | 0.003 | 148 | 3.16 |
| 1.6 | 0.002 | 0.012 | 0.182 | 0.007 | 0.104 | 0.008 | 0.000 | 0.002 | 0.003 | 170 | 3.73 |
| 1.8 | 0.003 | 0.016 | 0.206 | 0.010 | 0.144 | 0.009 | 0.000 | 0.002 | 0.005 | 200 | 4.54 |
| 2.0 | 0.003 | 0.019 | 0.192 | 0.012 | 0.157 | 0.008 | 0.000 | 0.003 | 0.006 | 224 | 5.22 |
| 2.2 | 0.004 | 0.023 | 0.166 | 0.013 | 0.164 | 0.008 | 0.001 | 0.004 | 0.006 | 235 | 5.61 |
| 2.4 | 0.005 | 0.024 | 0.142 | 0.012 | 0.169 | 0.007 | 0.001 | 0.004 | 0.006 | 234 | 5.67 |
| 2.6 | 0.005 | 0.022 | 0.111 | 0.012 | 0.158 | 0.007 | 0.001 | 0.003 | 0.005 | 223 | 5.46 |
| 2.8 | 0.005 | 0.022 | 0.091 | 0.011 | 0.147 | 0.006 | 0.001 | 0.003 | 0.004 | 210 | 5.2 |
| 3.0 | 0.005 | 0.023 | 0.077 | 0.011 | 0.140 | 0.005 | 0.001 | 0.003 | 0.003 | 206 | 5.16 |
| 3.2 | 0.008 | 0.026 | 0.073 | 0.013 | 0.148 | 0.005 | 0.001 | 0.003 | 0.003 | 210 | 5.37 |
| 3.4 | 0.011 | 0.027 | 0.070 | 0.017 | 0.157 | 0.005 | 0.001 | 0.003 | 0.004 | 207 | 5.42 |
| 3.6 | 0.011 | 0.022 | 0.052 | 0.015 | 0.129 | 0.004 | 0.001 | 0.002 | 0.003 | 187 | 4.97 |
| 3.8 | 0.011 | 0.017 | 0.040 | 0.013 | 0.107 | 0.004 | 0.001 | 0.002 | 0.002 | 157 | 4.24 |
| 4.0 | 0.012 | 0.013 | 0.030 | 0.011 | 0.081 | 0.003 | 0.000 | 0.001 | 0.001 | 132 | 3.65 |
| 4.2 | 0.013 | 0.011 | 0.024 | 0.011 | 0.068 | 0.002 | 0.000 | 0.001 | 0.001 | 125 | 3.56 |
| 4.4 | 0.017 | 0.014 | 0.028 | 0.015 | 0.093 | 0.003 | 0.000 | 0.001 | 0.001 | 136 | 3.95 |
| 4.6 | 0.020 | 0.013 | 0.029 | 0.018 | 0.103 | 0.003 | 0.000 | 0.001 | 0.001 | 144 | 4.24 |
| 4.8 | 0.021 | 0.011 | 0.025 | 0.018 | 0.088 | 0.002 | 0.000 | 0.001 | 0.001 | 132 | 3.99 |
| 5.0 | 0.018 | 0.008 | 0.018 | 0.016 | 0.063 | 0.002 | 0.000 | 0.001 | 0.000 | 108 | 3.35 |
| 5.2 | 0.013 | 0.005 | 0.012 | 0.012 | 0.044 | 0.001 | 0.000 | 0.001 | 0.000 | 85.2 | 2.71 |
| 5.4 | 0.012 | 0.005 | 0.010 | 0.014 | 0.042 | 0.001 | 0.000 | 0.001 | 0.000 | 69.5 | 2.26 |
| 5.6 | 0.008 | 0.003 | 0.007 | 0.011 | 0.030 | 0.001 | 0.000 | 0.000 | 0.000 | 57.8 | 1.96 |
| 5.8 | 0.006 | 0.002 | 0.005 | 0.012 | 0.023 | 0.000 | 0.000 | 0.000 | 0.000 | 52.4 | 1.96 |
| 6.0 | 0.004 | 0.002 | 0.005 | 0.025 | 0.018 | 0.000 | 0.000 | 0.001 | 0.000 | 56.3 | 2.39 |
| 6.2 | 0.002 | 0.002 | 0.005 | 0.037 | 0.014 | 0.001 | 0.000 | 0.001 | 0.000 | 67.2 | 3.1 |
| 6.4 | 0.004 | 0.003 | 0.007 | 0.054 | 0.015 | 0.001 | 0.000 | 0.001 | 0.000 | 78.4 | 3.78 |
| 6.6 | 0.005 | 0.003 | 0.008 | 0.061 | 0.013 | 0.001 | 0.000 | 0.001 | 0.001 | 78 | 3.84 |
| 6.8 | 0.002 | 0.002 | 0.005 | 0.039 | 0.007 | 0.000 | 0.000 | 0.001 | 0.000 | 64.9 | 3.24 |
| 7.0 | 0.001 | 0.002 | 0.004 | 0.031 | 0.004 | 0.000 | 0.000 | 0.000 | 0.000 | 58.3 | 2.94 |
| 7.2 | 0.002 | 0.003 | 0.005 | 0.040 | 0.006 | 0.001 | 0.000 | 0.000 | 0.000 | 74.2 | 3.75 |
| 7.4 | 0.003 | 0.004 | 0.009 | 0.079 | 0.013 | 0.001 | 0.000 | 0.001 | 0.000 | 109 | 5.5 |
| 7.6 | 0.004 | 0.005 | 0.014 | 0.112 | 0.017 | 0.002 | 0.000 | 0.001 | 0.000 | 139 | 7.06 |
| 7.8 | 0.004 | 0.005 | 0.014 | 0.111 | 0.016 | 0.002 | 0.000 | 0.002 | 0.000 | 149 | 7.61 |
| 8.0 | 0.004 | 0.006 | 0.010 | 0.101 | 0.014 | 0.001 | 0.000 | 0.002 | 0.000 | 148 | 7.53 |
| 8.2 | 0.005 | 0.006 | 0.009 | 0.105 | 0.013 | 0.002 | 0.000 | 0.001 | 0.000 | 146 | 7.43 |
| 8.4 | 0.005 | 0.006 | 0.009 | 0.108 | 0.013 | 0.002 | 0.000 | 0.001 | 0.000 | 143 | 7.31 |
| 8.6 | 0.005 | 0.006 | 0.009 | 0.101 | 0.012 | 0.002 | 0.000 | 0.001 | 0.000 | 135 | 6.88 |
| 8.8 | 0.004 | 0.005 | 0.008 | 0.088 | 0.011 | 0.001 | 0.000 | 0.001 | 0.000 | 119 | 6.08 |
| 9.0 | 0.002 | 0.004 | 0.007 | 0.070 | 0.010 | 0.001 | 0.000 | 0.001 | 0.000 | 102 | 5.21 |
| 9.2 | 0.001 | 0.003 | 0.005 | 0.061 | 0.009 | 0.001 | 0.000 | 0.001 | 0.000 | 92.5 | 4.74 |
| 9.4 | 0.001 | 0.004 | 0.006 | 0.070 | 0.009 | 0.001 | 0.000 | 0.001 | 0.000 | 92 | 4.72 |
| 9.6 | 0.002 | 0.004 | 0.006 | 0.070 | 0.009 | 0.001 | 0.000 | 0.001 | 0.000 | 92.4 | 4.76 |
| 9.8 | 0.002 | 0.003 | 0.004 | 0.063 | 0.008 | 0.001 | 0.000 | 0.001 | 0.000 | 93.2 | 4.82 |
| 10.0 | 0.002 | 0.004 | 0.004 | 0.071 | 0.008 | 0.001 | 0.000 | 0.002 | 0.000 | 101 | 5.26 |
| 10.2 | 0.003 | 0.005 | 0.005 | 0.087 | 0.010 | 0.001 | 0.000 | 0.002 | 0.000 | 117 | 6.07 |
| 10.4 | 0.003 | 0.005 | 0.004 | 0.102 | 0.011 | 0.001 | 0.000 | 0.003 | 0.000 | 131 | 6.82 |
| 10.6 | 0.004 | 0.006 | 0.004 | 0.101 | 0.010 | 0.001 | 0.000 | 0.004 | 0.000 | 137 | 7.18 |
| 10.8 | 0.004 | 0.006 | 0.004 | 0.106 | 0.009 | 0.001 | 0.000 | 0.004 | 0.000 | 135 | 7.1 |
| 11.0 | 0.004 | 0.006 | 0.003 | 0.092 | 0.008 | 0.001 | 0.000 | 0.004 | 0.000 | 126 | 6.6 |
| 11.2 | 0.004 | 0.005 | 0.002 | 0.078 | 0.006 | 0.001 | 0.000 | 0.003 | 0.000 | 117 | 6.14 |
| 11.4 | 0.005 | 0.005 | 0.002 | 0.082 | 0.006 | 0.001 | 0.000 | 0.003 | 0.000 | 118 | 6.22 |
| 11.6 | 0.006 | 0.006 | 0.002 | 0.098 | 0.007 | 0.001 | 0.000 | 0.005 | 0.000 | 122 | 6.48 |
| 11.8 | 0.006 | 0.005 | 0.001 | 0.089 | 0.006 | 0.000 | 0.000 | 0.006 | 0.000 | 116 | 6.14 |
| 12.0 | 0.006 | 0.003 | 0.001 | 0.069 | 0.004 | 0.000 | 0.000 | 0.004 | 0.000 | 96.7 | 5.16 |
| 12.2 | 0.006 | 0.002 | 0.001 | 0.053 | 0.003 | 0.000 | 0.000 | 0.002 | 0.000 | 75.6 | 4.04 |
| 12.4 | 0.005 | 0.002 | 0.000 | 0.042 | 0.002 | 0.000 | 0.000 | 0.001 | 0.000 | 57.9 | 3.11 |
| 12.6 | 0.004 | 0.001 | 0.000 | 0.034 | 0.002 | 0.000 | 0.000 | 0.001 | 0.000 | 42.8 | 2.3 |
| 12.8 | 0.002 | 0.001 | 0.000 | 0.016 | 0.001 | 0.000 | 0.000 | 0.000 | 0.000 | 31.4 | 1.69 |
| 13.0 | 0.002 | 0.001 | 0.000 | 0.021 | 0.001 | 0.000 | 0.000 | 0.000 | 0.000 | 29.6 | 1.59 |
| 13.2 | 0.002 | 0.000 | 0.000 | 0.019 | 0.001 | 0.000 | 0.000 | 0.003 | 0.000 | 44.1 | 2.3 |
| 13.4 | 0.002 | 0.000 | 0.000 | 0.016 | 0.000 | 0.000 | 0.000 | 0.024 | 0.000 | 94.1 | 4.75 |
| 13.6 | 0.001 | 0.000 | 0.000 | 0.009 | 0.000 | 0.000 | 0.000 | 0.099 | 0.000 | 202 | 10 |
| 13.8 | 0.000 | 0.000 | 0.000 | 0.003 | 0.000 | 0.000 | 0.000 | 0.242 | 0.000 | 347 | 17.2 |
| 14.0 | 0.000 | 0.000 | 0.000 | 0.003 | 0.001 | 0.000 | 0.000 | 0.350 | 0.000 | 455 | 22.6 |
| 14.2 | 0.000 | 0.000 | 0.000 | 0.005 | 0.001 | 0.000 | 0.000 | 0.329 | 0.000 | 470 | 23.3 |
| 14.4 | 0.000 | 0.000 | 0.000 | 0.005 | 0.001 | 0.000 | 0.000 | 0.271 | 0.000 | 415 | 20.6 |
| 14.6 | 0.000 | 0.000 | 0.000 | 0.004 | 0.001 | 0.000 | 0.000 | 0.221 | 0.000 | 334 | 16.5 |
| 14.8 | 0.000 | 0.000 | 0.000 | 0.003 | 0.000 | 0.000 | 0.000 | 0.162 | 0.000 | 239 | 11.9 |
| 15.0 | 0.000 | 0.000 | 0.000 | 0.001 | 0.000 | 0.000 | 0.000 | 0.082 | 0.000 | 142 | 7.02 |
| 15.2 | 0.000 | 0.000 | 0.000 | 0.000 | 0.000 | 0.000 | 0.000 | 0.026 | 0.000 | 63.8 | 3.16 |
| 15.4 | 0.000 | 0.000 | 0.000 | 0.000 | 0.000 | 0.000 | 0.000 | 0.003 | 0.000 | 20.3 | 1.01 |
| 24.4 | 0.000 | 0.000 | 0.000 | 0.000 | 0.000 | 0.007 | 0.000 | 0.000 | 0.000 | 523 | 2.76 |
| 24.6 | 0.000 | 0.000 | 0.000 | 0.000 | 0.000 | 0.296 | 0.000 | 0.000 | 0.000 | 2420 | 12.8 |
| 24.8 | 0.000 | 0.000 | 0.000 | 0.000 | 0.000 | 2.696 | 0.000 | 0.000 | 0.000 | 6970 | 36.8 |
| 25.0 | 0.000 | 0.001 | 0.001 | 0.000 | 0.000 | 7.704 | 0.000 | 0.000 | 0.000 | 12900 | 68.2 |
| 25.2 | 0.000 | 0.001 | 0.001 | 0.001 | 0.000 | 11.564 | 0.000 | 0.000 | 0.000 | 15500 | 81.8 |
| 25.4 | 0.000 | 0.001 | 0.000 | 0.001 | 0.000 | 6.803 | 0.000 | 0.000 | 0.000 | 11700 | 61.8 |
| 25.6 | 0.000 | 0.000 | 0.000 | 0.000 | 0.000 | 1.258 | 0.000 | 0.000 | 0.000 | 5410 | 28.6 |
| 25.8 | 0.000 | 0.000 | 0.000 | 0.000 | 0.000 | 0.078 | 0.000 | 0.000 | 0.000 | 1510 | 7.96 |
| 26.0 | 0.000 | 0.000 | 0.000 | 0.000 | 0.000 | 0.001 | 0.000 | 0.000 | 0.000 | 251 | 1.33 |
| 28.8 | 0.000 | 0.000 | 0.000 | 0.000 | 0.000 | 0.000 | 0.017 | 0.000 | 0.000 | 87.4 | 6.07 |
| 29.0 | 0.000 | 0.000 | 0.000 | 0.000 | 0.000 | 0.000 | 0.132 | 0.000 | 0.000 | 211 | 14.7 |
| 29.2 | 0.000 | 0.000 | 0.000 | 0.000 | 0.000 | 0.000 | 0.282 | 0.000 | 0.000 | 305 | 21.2 |
| 29.4 | 0.000 | 0.000 | 0.000 | 0.000 | 0.000 | 0.000 | 0.214 | 0.000 | 0.000 | 266 | 18.5 |
| 29.6 | 0.000 | 0.000 | 0.000 | 0.000 | 0.000 | 0.000 | 0.051 | 0.000 | 0.000 | 139 | 9.66 |
| 29.8 | 0.000 | 0.000 | 0.000 | 0.000 | 0.000 | 0.000 | 0.003 | 0.000 | 0.000 | 43 | 2.99 |
| 34.0 | 0.000 | 0.002 | 0.000 | 0.000 | 0.000 | 0.000 | 0.000 | 0.000 | 0.000 | 0.492 | 0.00702 |

The peaks at 1.5 keV are below. A peak's place in LAK is the energy that has the same share of the electrons above it.

| Phase | Binding energy (eV) | In LAK (eV) | Height (b/eV per atom) | Made of |
| --- | --- | --- | --- | --- |
| S1 | 2.3 ± 0.1 | 2.4 | 236 | Ge p 68% |
| S1 | 4.6 ± 0.2 | 4.8 | 144 | Ge p 63%, Ge s 13% |
| S1 | 6.5 ± 0.1 | 6.6 | 80.3 | Ge s 72%, Ge p 16% |
| S1 | 7.8 ± 0.1 | 7.9 | 149 | Ge s 80%, Ge p 10% |
| S1 | 10.7 ± 0.2 | 10.9 | 137 | Ge s 83% |
| S1 | 14.1 ± 0.2 | 14.3 | 474 | Ba p 99% |
| S1 | 25.2 ± 0.2 | 25.4 | 15500 | Ge d 100% |
| S1 | 29.2 ± 0.1 | 29.3 | 305 | Ba s 100% |

## TiGe2, a competing phase

In r²SCAN, on a 10×10×9 mesh, the Fermi level is at 6.8166 eV. The settings and the last cycles are below, and then, as a sample of VASP's projections, those of the highest filled band at the first k-point. The atoms are 2 Ti, 4 Ge, in that order.

```
ENCUT = 500
ISMEAR = 0
SIGMA = 0.1
METAGGA = R2SCAN
LORBIT = 1
RWIGS = 1.45 1.2

       N       E                     dE             d eps       ncg     rms          rms(c)
DAV:  12    -0.881858930736E+02    0.51516E-04   -0.17879E-04 27820   0.123E-01    0.501E-02
DAV:  13    -0.881858962978E+02   -0.32242E-05   -0.14066E-05 23150   0.462E-02
   1 F= -.88185896E+02 E0= -.88180709E+02  d E =-.103737E-01

band    41 # energy    5.85042912 # occ.  2.00000000
ion      s     py     pz     px    dxy    dyz    dz2    dxz  x2-y2  fy3x2   fxyz   fyz2    fz3   fxz2   fzx2    fx3    tot
    1  0.000  0.000  0.000  0.002  0.000  0.312  0.000  0.000  0.000  0.000  0.000  0.000  0.000  0.000  0.000  0.000  0.315
    2  0.000  0.000  0.000  0.002  0.000  0.312  0.000  0.000  0.000  0.000  0.000  0.000  0.000  0.000  0.000  0.000  0.315
    3  0.000  0.000  0.015  0.005  0.000  0.002  0.000  0.000  0.000  0.000  0.000  0.000  0.000  0.000  0.001  0.000  0.023
    4  0.000  0.000  0.015  0.005  0.000  0.002  0.000  0.000  0.000  0.000  0.000  0.000  0.000  0.000  0.001  0.000  0.023
    5  0.000  0.000  0.015  0.005  0.000  0.002  0.000  0.000  0.000  0.000  0.000  0.000  0.000  0.000  0.001  0.000  0.023
    6  0.000  0.000  0.015  0.005  0.000  0.002  0.000  0.000  0.000  0.000  0.000  0.000  0.000  0.000  0.001  0.000  0.023
tot    0.000  0.000  0.059  0.022  0.001  0.634  0.000  0.000  0.000  0.000  0.000  0.000  0.000  0.001  0.005  0.000  0.722
```

In LAK, on a 10×10×9 mesh, the Fermi level is at 7.1245 eV. The settings and the last cycles are below, and then, as a sample of VASP's projections, those of the highest filled band at the first k-point. The atoms are 2 Ti, 4 Ge, in that order.

```
ENCUT = 500
ISMEAR = 0
SIGMA = 0.1
METAGGA = LAK
LORBIT = 1
RWIGS = 1.45 1.2

       N       E                     dE             d eps       ncg     rms          rms(c)
DAV:  12     0.410972445998E+02    0.10597E-04   -0.19579E-06 17068   0.321E-02    0.143E-03
DAV:  13     0.410972448225E+02    0.22272E-06   -0.89875E-07 17068   0.265E-02
   1 F= 0.41097245E+02 E0= 0.41102410E+02  d E =-.103313E-01

band    41 # energy    6.11964563 # occ.  2.00000000
ion      s     py     pz     px    dxy    dyz    dz2    dxz  x2-y2  fy3x2   fxyz   fyz2    fz3   fxz2   fzx2    fx3    tot
    1  0.000  0.000  0.000  0.001  0.000  0.307  0.000  0.000  0.000  0.000  0.000  0.000  0.000  0.000  0.000  0.000  0.309
    2  0.000  0.000  0.000  0.001  0.000  0.307  0.000  0.000  0.000  0.000  0.000  0.000  0.000  0.000  0.000  0.000  0.309
    3  0.000  0.000  0.016  0.004  0.000  0.003  0.000  0.000  0.000  0.000  0.000  0.000  0.000  0.000  0.001  0.000  0.024
    4  0.000  0.000  0.016  0.004  0.000  0.003  0.000  0.000  0.000  0.000  0.000  0.000  0.000  0.000  0.001  0.000  0.024
    5  0.000  0.000  0.016  0.004  0.000  0.003  0.000  0.000  0.000  0.000  0.000  0.000  0.000  0.000  0.001  0.000  0.024
    6  0.000  0.000  0.016  0.004  0.000  0.003  0.000  0.000  0.000  0.000  0.000  0.000  0.000  0.000  0.001  0.000  0.024
tot    0.000  0.000  0.065  0.018  0.001  0.625  0.000  0.000  0.000  0.000  0.000  0.000  0.000  0.001  0.005  0.000  0.715
```

The filled states of r²SCAN, per eV and atom, summed from VASP's projections with a Gaussian of standard deviation 0.15 eV, and the two spectra in barns per eV and atom, are below. Rows with next to no filled states are left out.

| Binding energy (eV) | Ti s | Ti p | Ti d | Ge s | Ge p | Ge d | At 1.5 keV | At 6 keV |
| --- | --- | --- | --- | --- | --- | --- | --- | --- |
| -0.4 | 0.000 | 0.000 | 0.001 | 0.000 | 0.000 | 0.000 | 5.89 | 0.107 |
| -0.2 | 0.000 | 0.000 | 0.023 | 0.001 | 0.005 | 0.001 | 21.2 | 0.387 |
| 0.0 | 0.000 | 0.001 | 0.110 | 0.003 | 0.025 | 0.004 | 49.4 | 0.908 |
| 0.2 | 0.001 | 0.002 | 0.203 | 0.006 | 0.047 | 0.008 | 80.7 | 1.5 |
| 0.4 | 0.001 | 0.004 | 0.230 | 0.007 | 0.059 | 0.009 | 105 | 1.98 |
| 0.6 | 0.001 | 0.005 | 0.241 | 0.007 | 0.069 | 0.010 | 127 | 2.41 |
| 0.8 | 0.001 | 0.009 | 0.284 | 0.008 | 0.085 | 0.012 | 154 | 2.94 |
| 1.0 | 0.002 | 0.014 | 0.338 | 0.010 | 0.109 | 0.015 | 185 | 3.58 |
| 1.2 | 0.003 | 0.019 | 0.343 | 0.012 | 0.132 | 0.016 | 208 | 4.13 |
| 1.4 | 0.003 | 0.022 | 0.295 | 0.012 | 0.140 | 0.015 | 216 | 4.43 |
| 1.6 | 0.004 | 0.024 | 0.223 | 0.013 | 0.134 | 0.013 | 212 | 4.52 |
| 1.8 | 0.004 | 0.024 | 0.178 | 0.014 | 0.134 | 0.011 | 207 | 4.6 |
| 2.0 | 0.004 | 0.024 | 0.155 | 0.016 | 0.138 | 0.010 | 207 | 4.77 |
| 2.2 | 0.004 | 0.028 | 0.138 | 0.018 | 0.147 | 0.010 | 209 | 4.93 |
| 2.4 | 0.005 | 0.029 | 0.112 | 0.019 | 0.139 | 0.009 | 204 | 4.95 |
| 2.6 | 0.006 | 0.027 | 0.088 | 0.021 | 0.128 | 0.008 | 193 | 4.83 |
| 2.8 | 0.008 | 0.025 | 0.072 | 0.021 | 0.117 | 0.007 | 183 | 4.72 |
| 3.0 | 0.011 | 0.024 | 0.065 | 0.022 | 0.112 | 0.006 | 176 | 4.68 |
| 3.2 | 0.013 | 0.022 | 0.056 | 0.025 | 0.107 | 0.006 | 169 | 4.64 |
| 3.4 | 0.012 | 0.018 | 0.047 | 0.025 | 0.099 | 0.005 | 159 | 4.48 |
| 3.6 | 0.013 | 0.016 | 0.039 | 0.022 | 0.091 | 0.005 | 149 | 4.25 |
| 3.8 | 0.013 | 0.015 | 0.033 | 0.020 | 0.086 | 0.004 | 145 | 4.16 |
| 4.0 | 0.015 | 0.015 | 0.035 | 0.022 | 0.096 | 0.004 | 149 | 4.3 |
| 4.2 | 0.016 | 0.015 | 0.036 | 0.025 | 0.104 | 0.004 | 150 | 4.36 |
| 4.4 | 0.015 | 0.011 | 0.030 | 0.022 | 0.088 | 0.003 | 141 | 4.14 |
| 4.6 | 0.015 | 0.010 | 0.025 | 0.017 | 0.079 | 0.003 | 135 | 3.93 |
| 4.8 | 0.016 | 0.012 | 0.029 | 0.019 | 0.097 | 0.003 | 136 | 3.91 |
| 5.0 | 0.016 | 0.012 | 0.027 | 0.016 | 0.099 | 0.003 | 132 | 3.75 |
| 5.2 | 0.015 | 0.010 | 0.019 | 0.013 | 0.081 | 0.002 | 115 | 3.29 |
| 5.4 | 0.014 | 0.007 | 0.014 | 0.011 | 0.061 | 0.001 | 89.8 | 2.63 |
| 5.6 | 0.011 | 0.004 | 0.009 | 0.008 | 0.038 | 0.001 | 63.6 | 1.97 |
| 5.8 | 0.007 | 0.001 | 0.005 | 0.009 | 0.017 | 0.001 | 43.9 | 1.54 |
| 6.0 | 0.004 | 0.001 | 0.004 | 0.017 | 0.009 | 0.001 | 35.8 | 1.49 |
| 6.2 | 0.002 | 0.001 | 0.004 | 0.020 | 0.006 | 0.001 | 38.8 | 1.82 |
| 6.4 | 0.001 | 0.002 | 0.005 | 0.033 | 0.005 | 0.001 | 53.7 | 2.65 |
| 6.6 | 0.002 | 0.003 | 0.008 | 0.054 | 0.008 | 0.001 | 81 | 4.05 |
| 6.8 | 0.003 | 0.006 | 0.010 | 0.085 | 0.012 | 0.002 | 114 | 5.73 |
| 7.0 | 0.004 | 0.009 | 0.011 | 0.112 | 0.016 | 0.003 | 140 | 7.03 |
| 7.2 | 0.005 | 0.007 | 0.011 | 0.107 | 0.016 | 0.003 | 151 | 7.56 |
| 7.4 | 0.005 | 0.006 | 0.013 | 0.113 | 0.016 | 0.003 | 150 | 7.53 |
| 7.6 | 0.005 | 0.005 | 0.012 | 0.106 | 0.016 | 0.002 | 139 | 6.96 |
| 7.8 | 0.004 | 0.004 | 0.009 | 0.080 | 0.014 | 0.002 | 121 | 6.04 |
| 8.0 | 0.004 | 0.003 | 0.008 | 0.069 | 0.013 | 0.001 | 109 | 5.46 |
| 8.2 | 0.003 | 0.004 | 0.009 | 0.079 | 0.015 | 0.002 | 109 | 5.44 |
| 8.4 | 0.004 | 0.004 | 0.009 | 0.079 | 0.014 | 0.001 | 112 | 5.6 |
| 8.6 | 0.004 | 0.004 | 0.009 | 0.074 | 0.013 | 0.001 | 121 | 6.06 |
| 8.8 | 0.004 | 0.005 | 0.011 | 0.102 | 0.017 | 0.002 | 140 | 7.07 |
| 9.0 | 0.006 | 0.006 | 0.013 | 0.126 | 0.020 | 0.002 | 157 | 7.91 |
| 9.2 | 0.007 | 0.006 | 0.011 | 0.115 | 0.019 | 0.002 | 154 | 7.77 |
| 9.4 | 0.005 | 0.006 | 0.008 | 0.097 | 0.015 | 0.001 | 137 | 6.95 |
| 9.6 | 0.003 | 0.006 | 0.006 | 0.087 | 0.012 | 0.001 | 120 | 6.09 |
| 9.8 | 0.002 | 0.005 | 0.005 | 0.074 | 0.010 | 0.001 | 109 | 5.57 |
| 10.0 | 0.003 | 0.006 | 0.004 | 0.076 | 0.010 | 0.001 | 110 | 5.61 |
| 10.2 | 0.004 | 0.006 | 0.005 | 0.091 | 0.013 | 0.001 | 116 | 5.93 |
| 10.4 | 0.005 | 0.006 | 0.005 | 0.090 | 0.012 | 0.001 | 113 | 5.83 |
| 10.6 | 0.004 | 0.005 | 0.004 | 0.074 | 0.009 | 0.001 | 99.4 | 5.13 |
| 10.8 | 0.002 | 0.004 | 0.003 | 0.059 | 0.007 | 0.001 | 83.8 | 4.34 |
| 11.0 | 0.002 | 0.004 | 0.002 | 0.051 | 0.005 | 0.000 | 77.4 | 4.03 |
| 11.2 | 0.002 | 0.005 | 0.002 | 0.059 | 0.006 | 0.000 | 85.2 | 4.46 |
| 11.4 | 0.003 | 0.006 | 0.002 | 0.081 | 0.007 | 0.001 | 101 | 5.32 |
| 11.6 | 0.004 | 0.007 | 0.002 | 0.095 | 0.008 | 0.001 | 112 | 5.89 |
| 11.8 | 0.005 | 0.006 | 0.001 | 0.086 | 0.006 | 0.001 | 109 | 5.77 |
| 12.0 | 0.006 | 0.005 | 0.001 | 0.077 | 0.005 | 0.000 | 97.7 | 5.19 |
| 12.2 | 0.006 | 0.004 | 0.001 | 0.062 | 0.004 | 0.000 | 84.6 | 4.51 |
| 12.4 | 0.006 | 0.003 | 0.000 | 0.057 | 0.003 | 0.000 | 73.8 | 3.96 |
| 12.6 | 0.006 | 0.002 | 0.000 | 0.051 | 0.002 | 0.000 | 64.8 | 3.5 |
| 12.8 | 0.005 | 0.001 | 0.000 | 0.043 | 0.002 | 0.000 | 56.2 | 3.05 |
| 13.0 | 0.005 | 0.001 | 0.000 | 0.038 | 0.001 | 0.000 | 47.6 | 2.6 |
| 13.2 | 0.004 | 0.001 | 0.000 | 0.030 | 0.001 | 0.000 | 38.1 | 2.08 |
| 13.4 | 0.003 | 0.000 | 0.000 | 0.022 | 0.000 | 0.000 | 26.9 | 1.48 |
| 13.6 | 0.002 | 0.000 | 0.000 | 0.011 | 0.000 | 0.000 | 15.4 | 0.847 |
| 13.8 | 0.000 | 0.000 | 0.000 | 0.002 | 0.000 | 0.000 | 6.32 | 0.349 |
| 24.6 | 0.000 | 0.000 | 0.000 | 0.000 | 0.000 | 0.058 | 2260 | 11.9 |
| 24.8 | 0.000 | 0.000 | 0.000 | 0.000 | 0.000 | 1.811 | 8120 | 42.9 |
| 25.0 | 0.000 | 0.002 | 0.001 | 0.000 | 0.000 | 11.169 | 16300 | 85.9 |
| 25.2 | 0.001 | 0.003 | 0.001 | 0.000 | 0.000 | 14.853 | 18300 | 96.6 |
| 25.4 | 0.000 | 0.001 | 0.000 | 0.000 | 0.000 | 4.693 | 11600 | 61.3 |
| 25.6 | 0.000 | 0.000 | 0.000 | 0.000 | 0.000 | 0.359 | 4170 | 22 |
| 25.8 | 0.000 | 0.000 | 0.000 | 0.000 | 0.000 | 0.006 | 847 | 4.47 |
| 33.8 | 0.000 | 0.002 | 0.000 | 0.000 | 0.000 | 0.000 | 19.6 | 0.279 |
| 34.0 | 0.000 | 0.158 | 0.000 | 0.000 | 0.000 | 0.000 | 36.6 | 0.521 |

The peaks at 1.5 keV are below. A peak's place in LAK is the energy that has the same share of the electrons above it.

| Phase | Binding energy (eV) | In LAK (eV) | Height (b/eV per atom) | Made of |
| --- | --- | --- | --- | --- |
| TiGe2 | 1.4 ± 0.1 | 1.5 | 216 | Ge p 61%, Ge d 13%, Ti d 13% |
| TiGe2 | 7.3 ± 0.1 | 7.4 | 151 | Ge s 81%, Ge p 10% |
| TiGe2 | 9.1 ± 0.2 | 9.3 | 158 | Ge s 81%, Ge p 11% |
| TiGe2 | 11.7 ± 0.4 | 12.1 | 112 | Ge s 87% |
| TiGe2 | 25.1 ± 0.2 | 25.3 | 18600 | Ge d 100% |
